# A search for the whole electrode reaction for F1-1: LuTiFeIrPt

Its self-consistent runs, the preliminary ones and those for corrections included. Energies and band edges depend on the cutoff and k-points, and different programs and functionals share no zero
| Program | Functional | Cutoff (eV) | Cell | Å³/atom | k-points | Energy (eV) | Pressure (GPa) | Largest force (eV/Å) |
| --- | --- | --- | --- | --- | --- | --- | --- | --- |
| VASP | r2scan+rvv10 (spin) | 500 | Ir2Ti2 | 14.977 | 20 | −138.75789 |  | 0.2275 |
| VASP | r2scan+rvv10 | 600 | Ir2Ti2 | 14.725 | 30 | −138.84492 | −0.158 | 0.0067 |
| VASP | r2scan+rvv10 (spin) | 500 | Ir2Ti2 | 14.725 | 74 | −138.82071 |  | 0.0606 |
| VASP | r2scan+rvv10 | 500 | Ir2Ti2 | 14.725 | 74 | −138.82072 |  | 0.0633 |
| VASP | r2scan+rvv10 | 600 | Ir2Ti2 | 14.725 | 301 | −138.85961 | 0.026 | 0.0633 |
| VASP | r2scan+rvv10 (spin) | 500 | Lu4Pt4 | 20.455 | 12 | −364.42646 |  | 0.1320 |
| VASP | r2scan+rvv10 | 600 | Lu4Pt4 | 20.461 | 16 | −364.44683 | −0.040 | 0.0064 |
| VASP | r2scan+rvv10 (spin) | 500 | Lu4Pt4 | 20.461 | 36 | −364.39894 |  | 0.0574 |
| VASP | r2scan+rvv10 | 500 | Lu4Pt4 | 20.461 | 36 | −364.39892 |  | 0.0581 |
| VASP | r2scan+rvv10 | 600 | Lu4Pt4 | 20.461 | 63 | −364.41392 | 0.172 | 0.0624 |
| VASP | r2scan+rvv10 | 600 | Lu4Pt4 | 20.496 | 63 | −364.42928 | 0.058 | 0.0204 |
| VASP | r2scan+rvv10 (spin) | 500 | Ti2Fe1Ir1 | 14.140 | 10 | −100.23567 |  | 0.0000 |
| VASP | r2scan+rvv10 (spin) | 600 | Ti2Fe1Ir1 | 14.071 | 10 | −100.33205 | 0.053 | 0.0000 |
| VASP | r2scan+rvv10 | 500 | Ti2Fe1Ir1 | 14.071 | 22 | −99.78969 |  | 0.0000 |
| VASP | r2scan+rvv10 (spin) | 500 | Ti2Fe1Ir1 | 14.071 | 22 | −100.23716 |  | 0.0000 |
| VASP | r2scan+rvv10 (spin) | 500 | Ti2Fe1Ir1 | 14.071 | 22 | −100.23715 |  | 0.0000 |
| VASP | r2scan+rvv10 (spin) | 500 | Ti4Fe2Ir2 | 14.071 | 32 | −200.40569 |  | 0.0000 |
| VASP | r2scan+rvv10 (spin) | 500 | Ti4Fe2Ir2 | 14.071 | 35 | −200.14870 |  | 0.0238 |
| VASP | r2scan+rvv10 (spin) | 500 | Ti2Fe1Ir1 | 14.071 | 29 | −100.24618 |  | 0.0000 |
| VASP | r2scan+rvv10 (spin) | 500 | Ti2Fe1Ir1 | 16.058 | 20 | −99.72499 |  | 0.0000 |
| VASP | r2scan+rvv10 (spin) | 500 | Ti4Fe2Ir2 | 16.058 | 32 | −199.22122 |  | 0.0000 |
| VASP | r2scan+rvv10 (spin) | 500 | Ti2Fe1Ir1 | 16.058 | 22 | −99.71516 |  | 0.0000 |
| VASP | r2scan+rvv10 (spin) | 600 | Ti2Fe1Ir1 | 14.071 | 73 | −100.34158 | 0.437 | 0.0000 |
| VASP | r2scan+rvv10 (spin) | 500 | Ir4Ti3Li1 | 14.349 | 9 | −265.82062 |  | 0.1988 |
| VASP | r2scan+rvv10 | 600 | Ir4Ti3Li1 | 14.057 | 12 | −266.09915 | 0.059 | 0.0080 |
| VASP | r2scan+rvv10 (spin) | 500 | Ir4Ti3Li1 | 14.057 | 27 | −266.03203 |  | 0.0232 |
| VASP | r2scan+rvv10 | 500 | Ir4Ti3Li1 | 14.057 | 27 | −266.03197 |  | 0.0155 |
| VASP | r2scan+rvv10 | 600 | Ir4Ti3Li1 | 14.057 | 48 | −266.11717 | −0.005 | 0.0413 |
| VASP | r2scan+rvv10 (spin) | 500 | Lu2Li2Pt2 | 18.503 | 17 | −190.25533 |  | 0.1585 |
| VASP | r2scan+rvv10 | 600 | Lu2Li2Pt2 | 18.399 | 18 | −190.33998 | 0.035 | 0.0121 |
| VASP | r2scan+rvv10 (spin) | 500 | Lu2Li2Pt2 | 18.399 | 51 | −190.28707 |  | 0.0588 |
| VASP | r2scan+rvv10 | 500 | Lu2Li2Pt2 | 18.399 | 51 | −190.28708 |  | 0.0593 |
| VASP | r2scan+rvv10 | 600 | Lu2Li2Pt2 | 18.399 | 83 | −190.31547 | 0.081 | 0.0604 |
